# Local structure and the atoms' vibrations: BaEuZnBr6, polymorph S326

The nominal charges in BaEuZnBr6 are Ba +2, Eu +2, Zn +2 and Br -1.

Local structure and the atoms' vibrations of polymorph S326: near contacts, from the learned potential's harmonic phonons
| Pair | Contacts in the primitive cell | Mean length (Å) | Static variance (Å²) | Thermal σ² at 20 K (Å²) | At 300 K | Range of lengths (Å) | Range of σ² at 300 K |
| --- | --- | --- | --- | --- | --- | --- | --- |
| Zn–Br from 2.50 Å | 10 | 2.577 | 0.0040 | 0.0038 | 0.0178 | 2.499 to 2.649 | 0.0083 to 0.0365 |
| Zn–Br from 2.92 Å | 2 | 2.919 | 0.0000 | 0.0169 | 0.1882 | 2.919 to 2.919 | 0.1882 to 0.1882 |
| Ba–Br from 3.21 Å | 16 | 3.282 | 0.0023 | 0.0032 | 0.0155 | 3.212 to 3.345 | 0.0113 to 0.0206 |
| Ba–Br from 3.82 Å | 2 | 3.820 | 0.0000 | 0.0076 | 0.0711 | 3.820 to 3.820 | 0.0711 to 0.0711 |
| Eu–Br from 3.07 Å | 16 | 3.166 | 0.0088 | 0.0036 | 0.0202 | 3.070 to 3.309 | 0.0120 to 0.0325 |
| Eu–Br from 4.13 Å | 2 | 4.127 | 0.0000 | 0.0067 | 0.0583 | 4.127 to 4.127 | 0.0583 to 0.0583 |

The atoms' vibrations in S326, where β is the reduced partition function ratio for a nominal isotope one unit heavier than the element's mean mass
| Element | Kinetic energy at 300 K (meV) | Mean force constant (N/m) | 1000 ln β per mass unit at 300 K | At 600 K |
| --- | --- | --- | --- | --- |
| Zn | 40.04 | 66 | 0.73 | 0.18 |
| Br | 39.65 | 56 | 0.42 | 0.11 |
| Ba | 39.42 | 70 | 0.18 | 0.04 |
| Eu | 39.30 | 63 | 0.13 | 0.03 |

Limits and warnings
The motion is harmonic, so the peaks are symmetric. These values have no error bar of their own. In a shaken cell the potential's harmonic forces are 0.98 times r²SCAN+rVV10's (with 1 of the cell's spins up and 1 down, and U = 5.30 eV on Eu, from the calculation of U), and σ² goes as the inverse square root of that ratio when cold and as its inverse when hot.
With the force constants interpolated between the supercell's own wave vectors, S326 has imaginary modes down to 0.17i THz, which are left out of any sum that meets them. At q = (1/9, 2/9, −1/6) in the conventional cell's reciprocal axes, interpolation gives 0.17i THz, and a supercell that holds that wave vector gives 0.34 THz. So that mode is an artefact of the interpolation.
The potential has no spins, so magnetic order, its heat capacity and its coupling to the lattice are left out.
In S326 71% of the rms force at 300 K isn't harmonic, so its values at that temperature and above are rough.
For Zn in S326 43% of the rms force isn't harmonic at 100 K, so that element's motion is rough from there.
No separate long-range electric term is added to the phonons, so the splitting of longitudinal from transverse optical modes is missing at Γ and rough near it.
Neutrons are strongly absorbed by natural Eu, and that absorption is left out.

Wall time and hardware
The phonons, the pair distributions and the neutron spectra together, in the learned potential, for S326 (18 atoms in the cell): 7 s on one H100 and 20 CPU cores, both shared with up to five other calculations.
